# A swap for F1-1: K2Ca2Ge3F18

Its self-consistent runs, the preliminary ones and those for corrections included. Energies and band edges depend on the cutoff and k-points, and different programs and functionals share no zero. A gap that is reported also takes in k-points off these meshes
| Program | Functional | Cutoff (eV) | Cell | Å³/atom | k-points | Energy (eV) | Band edges on its mesh (eV) | Pressure (GPa) | Largest force (eV/Å) |
| --- | --- | --- | --- | --- | --- | --- | --- | --- | --- |
| Our DFT code | r2scan+rvv10 | 500 | K4Ca4Ge6F36 | 13.866 | 8 | −68455.16041 | 0.8112 7.8924 | −0.384 | 0.1218 |
| Our DFT code | r2scan+rvv10 | 500 | K4Ca4Ge6F36 | 13.857 | 8 | −68455.16647 | 0.8202 7.9469 | 0.000 | 0.0038 |
| Our DFT code | r2scan+rvv10 | 500 | K4Ca4Ge6F36 | 13.857 | 22 | −68455.16651 | 0.8202 7.9469 | 0.000 | 0.0038 |
| Our DFT code | r2scan+rvv10 | 500 | Ca8K8Ge12F72 | 13.857 | 3 | −136909.07793 | 1.0897 7.8940 | 0.035 | 0.0084 |
| Our DFT code | r2scan+rvv10 (spin) | 500 | Ca8K8Ge12F72 | 13.857 | 3 | −136909.07793 | 1.0897 7.8940 | 0.035 | 0.0084 |
| Our DFT code | r2scan+rvv10 | 500 | K8Ca8Ge12F72 | 13.857 | 3 | −136908.66136 | 1.2227 7.8218 | −0.088 | 0.0076 |
| Our DFT code | r2scan+rvv10 (spin) | 500 | K8Ca8Ge12F72 | 13.857 | 3 | −136908.66136 | 1.2227 7.8218 | −0.088 | 0.0076 |
| Our DFT code | r2scan+rvv10 (spin) | 500 | K8Ca8Ge12F72 | 13.857 | 3 | −136908.66136 | 1.2227 7.8218 | −0.088 | 0.0075 |
| Our DFT code | r2scan+rvv10 | 500 | K8Ca8Ge12F72 | 13.857 | 3 | −136908.60243 | 1.0226 7.8071 | −0.178 | 0.0056 |
| Our DFT code | r2scan+rvv10 (spin) | 500 | K8Ca8Ge12F72 | 13.857 | 3 | −136908.60243 | 1.0226 7.8071 | −0.178 | 0.0055 |
| Our DFT code | r2scan+rvv10 | 500 | K4Ca4Ge6F36 | 13.857 | 12 | −68455.16670 | 0.8202 7.9469 | −0.000 | 0.0038 |
| Our DFT code | r2scan+rvv10 | 500 | K4Ca4Ge6F36 | 13.857 | 8 | −68455.16647 | 0.8202 7.9469 |  |  |
| Our DFT code | r2scan+rvv10 | 500 | K4Ca4Ge6F36 | 13.857 | 6 | −68455.16676 | 0.8202 7.9469 | −0.001 | 0.0038 |
| Our DFT code | r2scan+rvv10 | 500 | Ca8K8Ge12F72 | 13.857 | 7 | −136909.07781 | 1.0916 7.8940 | 0.035 | 0.0084 |
| Our DFT code | r2scan+rvv10 | 500 | K8Ca8Ge12F72 | 13.857 | 3 | −136910.33345 | 0.8201 7.9467 | −0.002 | 0.0060 |
| Our DFT code | r2scan+rvv10 | 500 | K8Ge12Ca8F72 | 13.857 | 3 | −136903.79102 | 2.6470 6.7532 | 0.254 | 0.0112 |
| Our DFT code | r2scan+rvv10 (spin) | 500 | K8Ge12Ca8F72 | 13.857 | 3 | −136903.79102 | 2.6470 6.7532 | 0.254 | 0.0112 |
| Our DFT code | r2scan+rvv10 | 500 | K8Ge12Ca8F72 | 13.857 | 7 | −136903.79092 | 2.6475 6.7532 | 0.255 | 0.0112 |
| Our DFT code | r2scan+rvv10 | 500 | K8Ca8Ge12F72 | 13.857 | 3 | −136910.33345 | 0.8201 7.9468 | −0.001 | 0.0077 |
